# The study of a defect in HSE06 for F1-4: Cs5NaSb2O8

Its self-consistent runs, the preliminary ones and those for corrections included. Energies and band edges depend on the cutoff and k-points, and different programs and functionals share no zero. A gap that is reported also takes in k-points off these meshes
| Program | Functional | Cutoff (eV) | Cell | Å³/atom | k-points | Energy (eV) | Band edges on its mesh (eV) | Pressure (GPa) | Largest force (eV/Å) |
| --- | --- | --- | --- | --- | --- | --- | --- | --- | --- |
| Our DFT code | r2scan+rvv10 | 500 | Cs10Na2Sb4O16 | 22.338 | 10 | −94908.61254 | 4.6111 8.1539 | −0.258 | 0.1232 |
| Our DFT code | r2scan+rvv10 | 500 | Cs10Na2Sb4O16 | 22.290 | 10 | −94908.61890 | 4.6357 8.2062 | −0.000 | 0.0008 |
| Our DFT code | r2scan+rvv10 | 500 | Cs10Na2Sb4O16 | 22.290 | 28 | −94908.61906 | 4.6357 8.2062 | −0.000 | 0.0008 |
| Our DFT code | r2scan (the frozen core as stored) | 500 | Cs10Na2Sb4O16 | 22.290 | 10 | −94943.61651 | 4.6600 8.2855 | 0.907 | 0.0349 |
| Our DFT code | r2scan (the frozen core as stored) | 500 | Cs10Na2Sb4O16 | 22.290 | 28 | −94943.61666 | 4.6600 8.2855 | 0.907 | 0.0349 |
| Our DFT code | r2scan (the frozen core as stored) | 500 | Cs10Na2Sb4O16 | 22.290 | 28 | −94943.61666 | 4.6600 8.2855 |  |  |
| Our DFT code | hse06 (the frozen core as stored) | 500 | Cs10Na2Sb4O16 | 22.290 | 6 | −94769.38468 | 3.8621 8.5221 |  |  |
| Our DFT code | r2scan (the frozen core as stored) | 500 | Cs10Na2Sb4O16 | 22.290 | 19 | −94943.61662 | 4.6600 8.2855 | 0.907 | 0.0349 |
| VASP | r2scan | 420 | Cs10Na2Sb4O16 | 22.290 | 19 | −511.28027 |  | 0.075 | 0.1570 |
| VASP | r2scan+rvv10 | 420 | Cs10Na2Sb4O16 | 22.290 | 19 | −503.34468 |  | −0.746 | 0.2025 |
| Our DFT code | r2scan | 500 | Cs10Na2Sb4O16 | 22.290 | 10 | −94943.64366 | 4.6595 8.2860 | 0.903 | 0.0361 |
| Our DFT code | r2scan | 500 | Cs10Na2Sb4O16 | 22.290 | 28 | −94943.64381 | 4.6595 8.2860 | 0.903 | 0.0361 |
| Our DFT code | r2scan | 500 | Cs10Na2Sb4O16 | 22.290 | 10 | −94943.64366 | 4.6595 8.2860 |  |  |
| Our DFT code | r2scan | 500 | Cs10Na2Sb4O16 | 22.290 | 10 | −94943.64367 | 4.6594 8.2860 |  |  |

Its other runs
| Program | Run | Functional | Cutoff or basis | Atoms | k-mesh | Charge | Energy (eV) | Levels round the gap (eV) |
| --- | --- | --- | --- | --- | --- | --- | --- | --- |
| VASP | supercell | pbesol | 300 eV | 64 | one point |  | −328.77763 | 0.975 0.989 4.239 4.691 |
| VASP | supercell | pbesol | 300 eV | 63 | one point | +2 | −324.57275 | 1.048 1.106 1.881 2.644 |
| VASP | supercell | pbesol | 300 eV | 63 | one point | +2 | −324.45542 | 1.062 1.099 1.899 2.686 |
| VASP | supercell | pbesol | 300 eV | 63 | one point | +2 | −324.44125 | 1.062 1.113 1.849 2.692 |
| VASP | supercell | pbesol | 300 eV | 63 | one point |  | −321.34779 | 1.507 2.171 4.234 4.642 |
| VASP | supercell | pbesol | 300 eV | 63 | one point | +1 | −323.33250 | 0.997 1.196 4.304 4.717; 0.983 1.002 1.861 4.311 |
| VASP | supercell | pbesol | 300 eV | 63 | one point | +1 | −323.33397 | 0.995 1.164 4.307 4.722; 0.986 0.998 1.825 4.314 |
| VASP | supercell | pbesol | 300 eV | 63 | one point | +1 | −323.03873 | 1.002 1.515 4.296 4.714; 0.977 1.005 2.201 4.304 |
| VASP | supercell | r2scan+rvv10 | 420 eV | 64 | one point |  | −1006.77374 | 0.584 0.603 4.591 5.084 |
| VASP | supercell | r2scan+rvv10 | 420 eV | 63 | one point | +2 | −1001.17618 | 0.688 0.745 1.842 2.457 |
| VASP | supercell | r2scan+rvv10 | 420 eV | 63 | one point |  | −998.49278 | 1.167 1.937 4.587 5.032 |
| VASP | supercell | r2scan+rvv10 | 420 eV | 63 | one point | +1 | −1000.32833 | 0.620 0.717 4.666 5.112; 0.610 0.625 1.847 4.677 |
| VASP | supercell | pbesol | 300 eV | 64 | one point |  | −328.77604 | 0.977 0.991 4.237 4.689 |
| VASP | supercell | hse06 | 420 eV | 63 | one point | +2 | −383.86119 | −0.088 −0.022 2.179 2.683 |
| VASP | supercell | hse06 | 420 eV | 64 | one point |  | −390.51208 | −0.213 −0.188 4.928 5.478 |
| VASP | supercell | hse06 | 420 eV | 63 | one point | +1 | −382.93951 | −0.161 0.113 5.003 5.496; −0.179 −0.158 2.121 5.019 |
| VASP | supercell | hse06 | 420 eV | 63 | one point |  | −381.12731 | 0.437 1.452 4.925 5.424 |
